# Local structure and the atoms' vibrations: CsRbTlCoCl6, polymorph S432

The nominal charges in CsRbTlCoCl6 are Cs +1, Rb +1, Tl +1, Co +3 and Cl -1.

Local structure and the atoms' vibrations of polymorph S432: near contacts, from the learned potential's harmonic phonons
| Pair | Contacts in the primitive cell | Mean length (Å) | Static variance (Å²) | Thermal σ² at 20 K (Å²) | At 300 K | Range of lengths (Å) | Range of σ² at 300 K |
| --- | --- | --- | --- | --- | --- | --- | --- |
| Co–Cl | 20 | 2.386 | 0.0122 | 0.0034 | 0.0083 | 2.242 to 2.570 | 0.0037 to 0.0173 |
| Rb–Cl | 37 | 3.544 | 0.0948 | 0.0124 | 0.1125 | 3.171 to 4.273 | 0.0199 to 0.6562 |
| Cs–Cl from 3.48 Å | 44 | 3.658 | 0.0130 | 0.0076 | 0.0496 | 3.485 to 3.958 | 0.0305 to 0.1259 |
| Cs–Cl from 4.27 Å | 1 | 4.268 | 0.0000 | 0.0202 | 0.2303 | 4.268 to 4.268 | 0.2303 to 0.2303 |
| Tl–Cl from 2.48 Å | 11 | 2.549 | 0.0043 | 0.0026 | 0.0067 | 2.482 to 2.658 | 0.0043 to 0.0114 |
| Tl–Cl from 2.92 Å | 13 | 3.080 | 0.0104 | 0.0049 | 0.0271 | 2.922 to 3.252 | 0.0155 to 0.0642 |
| Rb–Co from 3.85 Å | 9 | 4.204 | 0.0375 | 0.0079 | 0.0685 | 3.846 to 4.479 | 0.0393 to 0.0949 |
| Rb–Co from 4.72 Å | 6 | 4.959 | 0.0178 | 0.0121 | 0.1293 | 4.725 to 5.098 | 0.0595 to 0.3789 |
| Cs–Tl from 4.09 Å | 1 | 4.095 | 0.0000 | 0.0053 | 0.0497 | 4.095 to 4.095 | 0.0497 to 0.0497 |
| Cs–Tl from 4.30 Å | 15 | 4.620 | 0.0518 | 0.0050 | 0.0452 | 4.297 to 5.111 | 0.0252 to 0.0778 |

The atoms' vibrations in S432, where β is the reduced partition function ratio for a nominal isotope one unit heavier than the element's mean mass
| Element | Kinetic energy at 300 K (meV) | Mean force constant (N/m) | 1000 ln β per mass unit at 300 K | At 600 K |
| --- | --- | --- | --- | --- |
| Cl | 40.84 | 59 | 2.19 | 0.56 |
| Co | 41.49 | 130 | 1.75 | 0.45 |
| Rb | 39.12 | 24 | 0.15 | 0.04 |
| Cs | 39.00 | 23 | 0.06 | 0.02 |
| Tl | 39.38 | 100 | 0.11 | 0.03 |

Limits and warnings
The motion is harmonic, so the peaks are symmetric. These values have no error bar of their own.
With the force constants interpolated between the supercell's own wave vectors, S432 has imaginary modes down to 0.24i THz, which are left out of any sum that meets them. At q = (1/2, 0, 0) in the conventional cell's reciprocal axes, interpolation gives 0.24i THz, and a supercell that holds that wave vector gives 0.26i THz. So the potential has a weak instability there, and values that hang on the lowest modes are unsure.
The potential has no spins, so magnetic order, its heat capacity and its coupling to the lattice are left out.
In S432 53% of the rms force at 300 K isn't harmonic, so its values at that temperature and above are rough.
For Rb in S432 41% of the rms force isn't harmonic at 100 K, so that element's motion is rough from there.
No separate long-range electric term is added to the phonons, so the splitting of longitudinal from transverse optical modes is missing at Γ and rough near it.
The Rb–Cl shell has no clear end, as the next distance after 4.273 Å is 4.540 Å.

Wall time and hardware
The phonons, the pair distributions and the neutron spectra together, in the learned potential, for S432 (40 atoms in the cell): 45 s on one H100 and 20 CPU cores, both shared with up to five other calculations.
